# Inelastic neutron scattering: Sm4Au3Br11, polymorph S4

The nominal charges in Sm4Au3Br11 are Sm +2, Au +1 and Br -1.

Inelastic neutron scattering of polymorph S4: peaks of a powder's coherent one-phonon spectrum at 20 K, from the learned potential's phonons, averaged over Q from 2 to 10 1/Å
A peak is a bin, 0.34 meV wide, that stands over three combined standard errors above the dip between it and any higher one. The search starts after the first bin that lies wholly above 0.1 THz, and at most the ten highest are listed.
| Energy (meV) | THz | S (fm² per meV and atom) | Standard error of S over ten batches of directions |
| --- | --- | --- | --- |
| 3.2 | 0.77 | 0.2415 | ±0.0123 |
| 4.2 | 1.02 | 0.2187 | ±0.0070 |
| 5.9 | 1.42 | 0.2137 | ±0.0044 |
| 7.6 | 1.83 | 0.1773 | ±0.0033 |
| 10.3 | 2.48 | 0.2385 | ±0.0044 |
| 14.0 | 3.38 | 0.1962 | ±0.0031 |
| 16.0 | 3.87 | 0.1774 | ±0.0036 |
| 17.0 | 4.11 | 0.1279 | ±0.0024 |
| 19.0 | 4.60 | 0.0903 | ±0.0020 |
| 20.7 | 5.01 | 0.0915 | ±0.0026 |

Limits and warnings
The bars cover the sampling alone. Incoherent scattering, absorption, scattering by several phonons and the modes' widths are left out, as is which Q and E an instrument can reach.
For these phonons DFT's structure of S4 was relaxed afresh in the learned potential, which changed it by −5.0% in volume and up to 0.27 Å in an atom's place. The phonons are those of the result, which can differ from the search's structure too.
For Au in S4 42% of the rms force isn't harmonic at 600 K, so that element's motion is rough from there.
No separate long-range electric term is added to the phonons, so the splitting of longitudinal from transverse optical modes is missing at Γ and rough near it.
Neutrons are strongly absorbed by natural Sm, and that absorption is left out.
The potential has no spins, and magnetic scattering is left out.
The scattering length of Sm is complex and depends on energy, and one real number is used for it.

Wall time and hardware
The phonons, the pair distributions and the neutron spectra together, in the learned potential, for S4 (36 atoms in the cell): 30 s on one H100 and 20 CPU cores, both shared with up to five other calculations.
